# A search for the voltage window for F3-1: Th4Sc2Pd2O13

Its self-consistent runs, the preliminary ones and those for corrections included. Energies and band edges depend on the cutoff and k-points, and different programs and functionals share no zero
| Program | Functional | Cutoff (eV) | Cell | Å³/atom | k-points | Energy (eV) | Pressure (GPa) | Largest force (eV/Å) |
| --- | --- | --- | --- | --- | --- | --- | --- | --- |
| VASP | r2scan+rvv10 (spin) | 500 | Pd2O2 | 12.539 | 18 | −56.13627 |  | 0.0000 |
| VASP | r2scan+rvv10 | 600 | Pd2O2 | 12.369 | 24 | −56.15381 | 0.167 | 0.0000 |
| VASP | r2scan+rvv10 (spin) | 500 | Pd2O2 | 12.369 | 40 | −56.13822 |  | 0.0000 |
| VASP | r2scan+rvv10 | 500 | Pd2O2 | 12.369 | 40 | −56.13822 |  | 0.0000 |
| VASP | r2scan+rvv10 (spin) | 500 | Pd4O4 | 12.369 | 20 | −112.27782 |  | 0.0000 |
| VASP | r2scan+rvv10 | 600 | Pd2O2 | 12.369 | 216 | −56.14972 | 0.126 | 0.0000 |
| VASP | r2scan+rvv10 (spin) | 500 | Sc16O24 | 11.878 | 4 | −512.31870 |  | 0.0277 |
| VASP | r2scan+rvv10 | 600 | Sc16O24 | 11.799 | 3 | −512.43558 | 0.030 | 0.0024 |
| VASP | r2scan+rvv10 | 600 | Sc16O24 | 11.799 | 8 | −512.43739 | 0.024 | 0.0014 |
| VASP | r2scan+rvv10 (spin) | 500 | Th1O2 | 14.642 | 10 | −97.56986 |  | 0.0000 |
| VASP | r2scan+rvv10 | 600 | Th1O2 | 14.566 | 8 | −97.57000 | 0.072 | 0.0000 |
| VASP | r2scan+rvv10 | 600 | Th1O2 | 14.566 | 22 | −97.57021 | 0.070 | 0.0000 |
| VASP | r2scan+rvv10 (spin) | 500 | Pd6Li2O8 | 10.874 | 6 | −196.25263 |  | 0.1056 |
| VASP | r2scan+rvv10 (spin) | 600 | Pd6Li2O8 | 10.749 | 8 | −196.35831 | 0.006 | 0.0056 |
| VASP | r2scan+rvv10 | 500 | Pd6Li2O8 | 10.749 | 10 | −196.25358 |  | 0.0061 |
| VASP | r2scan+rvv10 (spin) | 500 | Pd6Li2O8 | 10.749 | 10 | −196.27832 |  | 0.0132 |
| VASP | r2scan+rvv10 (spin) | 500 | Pd6Li2O8 | 10.749 | 19 | −196.25246 |  | 0.0075 |
| VASP | r2scan+rvv10 (spin) | 500 | Pd12Li4O16 | 10.749 | 14 | −392.67552 |  | 0.0077 |
| VASP | r2scan+rvv10 (spin) | 500 | Pd6Li2O8 | 10.749 | 14 | −196.35013 |  | 0.0140 |
| VASP | r2scan+rvv10 (spin) | 500 | Pd6Li2O8 | 10.749 | 14 | −196.35013 |  | 0.0141 |
| VASP | r2scan+rvv10 (spin) | 600 | Pd6Li2O8 | 10.749 | 19 | −196.39321 | −0.180 | 0.0006 |
| VASP | r2scan+rvv10 (spin) | 600 | Pd6Li2O8 | 10.749 | 19 | −196.39320 | −0.196 | 0.0021 |
| VASP | r2scan+rvv10 (spin) | 500 | Li2Sc2O4 | 10.102 | 12 | −84.72837 |  | 0.0170 |
| VASP | r2scan+rvv10 | 600 | Li2Sc2O4 | 10.015 | 9 | −84.75000 | 0.022 | 0.0068 |
| VASP | r2scan+rvv10 | 600 | Li2Sc2O4 | 10.015 | 30 | −84.75092 | 0.020 | 0.0077 |
